# Excerpts of the DFT runs: Dy3V3Pb2F32

Calculated with VASP (r²SCAN+rVV10).

The nominal charges in Dy3V3Pb2F32 are Dy +3, V +5, Pb +4 and F -1.

VASP, the last line of OSZICAR for every state that had DFT:
polymorph S1, state S1, 40 atoms: 1 F= -.47142410E+03 E0= -.47142410E+03  d E =-.208001E-23
    E0 / atoms = -471.42410 / 40 = -11.78560 eV
polymorph S1, state F2-1, 40 atoms: 1 F= -.47142367E+03 E0= -.47142367E+03  d E =-.108156E-20
    E0 / atoms = -471.42367 / 40 = -11.78559 eV
polymorph S12, state S12, 40 atoms: 1 F= -.47140979E+03 E0= -.47140979E+03  d E =-.180445E-25
    E0 / atoms = -471.40979 / 40 = -11.78524 eV
polymorph F1, state F1-1, 40 atoms: 1 F= -.47139117E+03 E0= -.47139117E+03  d E =-.313932E-18
    E0 / atoms = -471.39117 / 40 = -11.78478 eV
polymorph S10, state S10, 40 atoms: 1 F= -.47131301E+03 E0= -.47131301E+03  d E =-.220153-119
    E0 / atoms = -471.31301 / 40 = -11.78283 eV
polymorph F3, state F3-1, 40 atoms: 1 F= -.47129801E+03 E0= -.47129801E+03  d E =-.191716E-36
    E0 / atoms = -471.29801 / 40 = -11.78245 eV
polymorph F1, state F1-2, 40 atoms: 1 F= -.47118302E+03 E0= -.47118302E+03  d E =-.358683-145
    E0 / atoms = -471.18302 / 40 = -11.77958 eV
polymorph S11, state S11, 40 atoms: 1 F= -.47111631E+03 E0= -.47111631E+03  d E =-.820731E-73
    E0 / atoms = -471.11631 / 40 = -11.77791 eV
polymorph S13, state S13, 40 atoms: 1 F= -.47108902E+03 E0= -.47108902E+03  d E =-.716697E-51
    E0 / atoms = -471.08902 / 40 = -11.77723 eV
polymorph S1, state F2-2, 40 atoms: 1 F= -.47107117E+03 E0= -.47107117E+03  d E =-.317040E-26
    E0 / atoms = -471.07117 / 40 = -11.77678 eV
polymorph S8, state S8, 40 atoms: 1 F= -.47096109E+03 E0= -.47096109E+03  d E =-.890147E-70
    E0 / atoms = -470.96109 / 40 = -11.77403 eV
polymorph S36, state S36, 40 atoms: 1 F= -.47095335E+03 E0= -.47095335E+03  d E =-.118413E-37
    E0 / atoms = -470.95335 / 40 = -11.77383 eV
polymorph S23, state S23, 40 atoms: 1 F= -.47092049E+03 E0= -.47092049E+03  d E =-.416375E-40
    E0 / atoms = -470.92049 / 40 = -11.77301 eV
polymorph S8, state S22, 40 atoms: 1 F= -.47090126E+03 E0= -.47090126E+03  d E =-.506746E-73
    E0 / atoms = -470.90126 / 40 = -11.77253 eV
polymorph S25, state S25, 40 atoms: 1 F= -.47088759E+03 E0= -.47088759E+03  d E =-.376570E-55
    E0 / atoms = -470.88759 / 40 = -11.77219 eV
polymorph S28, state S28, 40 atoms: 1 F= -.47085987E+03 E0= -.47085987E+03  d E =-.225412E-63
    E0 / atoms = -470.85987 / 40 = -11.77150 eV
polymorph S68, state S68, 40 atoms: 1 F= -.47085797E+03 E0= -.47085797E+03  d E =-.108001E-43
    E0 / atoms = -470.85797 / 40 = -11.77145 eV
polymorph F3, state F3-2, 40 atoms: 1 F= -.47085741E+03 E0= -.47085741E+03  d E =-.825408E-91
    E0 / atoms = -470.85741 / 40 = -11.77144 eV
polymorph S28, state S45, 40 atoms: 1 F= -.47084141E+03 E0= -.47084141E+03  d E =-.276317E-26
    E0 / atoms = -470.84141 / 40 = -11.77104 eV
polymorph S41, state S41, 40 atoms: 1 F= -.47083281E+03 E0= -.47083281E+03  d E =-.107682E-24
    E0 / atoms = -470.83281 / 40 = -11.77082 eV
polymorph S67, state S67, 40 atoms: 1 F= -.47079935E+03 E0= -.47079935E+03  d E =-.112044E-42
    E0 / atoms = -470.79935 / 40 = -11.76998 eV
polymorph S210, state S210, 40 atoms: 1 F= -.47075242E+03 E0= -.47075242E+03  d E =-.865461E-98
    E0 / atoms = -470.75242 / 40 = -11.76881 eV
polymorph S79, state S79, 40 atoms: 1 F= -.47071617E+03 E0= -.47071617E+03  d E =-.210146E-53
    E0 / atoms = -470.71617 / 40 = -11.76790 eV
polymorph S151, state S151, 40 atoms: 1 F= -.47067741E+03 E0= -.47067741E+03  d E =-.794207E-75
    E0 / atoms = -470.67741 / 40 = -11.76694 eV
polymorph S687, state S687, 40 atoms: 1 F= -.47055713E+03 E0= -.47055713E+03  d E =-.113837E-77
    E0 / atoms = -470.55713 / 40 = -11.76393 eV
polymorph S371, state S371, 40 atoms: 1 F= -.47055462E+03 E0= -.47055462E+03  d E =-.303689E-64
    E0 / atoms = -470.55462 / 40 = -11.76387 eV
polymorph S419, state S419, 40 atoms: 1 F= -.47040162E+03 E0= -.47040162E+03  d E =-.151738E-30
    E0 / atoms = -470.40162 / 40 = -11.76004 eV
polymorph F1, state F1-SQS, 40 atoms: 1 F= -.47019668E+03 E0= -.47019668E+03  d E =-.177391E-62
    E0 / atoms = -470.19668 / 40 = -11.75492 eV

VASP's OSZICAR for state S1:
       N       E                     dE             d eps       ncg     rms          rms(c)
DAV:   1    -0.471885895596E+03   -0.47189E+03   -0.59932E+00 11030   0.238E+01    0.641E+00
DAV:   2    -0.471868269281E+03    0.17626E-01   -0.19155E+00 11750   0.214E+01    0.599E+00
DAV:   3    -0.471440573945E+03    0.42770E+00   -0.47515E-01 12050   0.135E+01    0.186E+00
DAV:   4    -0.471423929887E+03    0.16644E-01   -0.95675E-02 13040   0.258E+00    0.889E-01
DAV:   5    -0.471425526723E+03   -0.15968E-02   -0.16567E-02 12790   0.130E+00    0.441E-01
DAV:   6    -0.471424697681E+03    0.82904E-03   -0.41013E-03 12680   0.994E-01    0.212E-01
DAV:   7    -0.471424120876E+03    0.57681E-03   -0.91409E-04 12480   0.463E-01    0.564E-02
DAV:   8    -0.471424129097E+03   -0.82203E-05   -0.18462E-04 11290   0.102E-01    0.344E-02
DAV:   9    -0.471424112126E+03    0.16970E-04   -0.86452E-06  5440   0.614E-02    0.126E-02
DAV:  10    -0.471424104407E+03    0.77188E-05   -0.14951E-05  5300   0.476E-02
   1 F= -.47142410E+03 E0= -.47142410E+03  d E =-.208001E-23

VASP's OUTCAR for state S1, positions and forces, with the atoms in the order F F F F F F F F F F F F F F F F F F F F F F F F F F F F F F F F V V V Dy Dy Dy Pb Pb:
 POSITION                                       TOTAL-FORCE (eV/Angst)
 -----------------------------------------------------------------------------------
      6.59658      4.05698      6.96642         0.003112     -0.002816      0.008436
      3.08885      6.96363     12.63901        -0.001201     -0.002475     -0.002105
      4.04956      1.44715      4.62995        -0.000424      0.002904      0.003363
      6.47814      4.69745     13.26171        -0.001018      0.001750     -0.003491
      3.95223      4.24580     12.77641         0.000295      0.001182     -0.002557
      5.72094      6.51369      6.82682         0.001852      0.002638      0.005506
      2.34651      1.84726      1.40936        -0.001929      0.000116     -0.007139
      2.03658      7.07716      0.69183        -0.000959      0.007480     -0.002294
      5.26526      6.24979     11.46524        -0.001175     -0.001653      0.000147
      7.29399      7.48631     10.23991        -0.000189     -0.001951     -0.000759
      1.72958      0.99005      3.68321        -0.000984      0.005682     -0.001187
      3.93899      4.06044      0.51574        -0.001336      0.000090     -0.001824
      5.16303      8.65056     12.99192        -0.000311     -0.001111     -0.003716
      2.30398      4.54541     10.50062        -0.001374      0.001553      0.001414
      1.55428      4.52948      0.89211         0.000285     -0.001968     -0.005264
      5.60813      3.62353      4.67593        -0.002380     -0.000100      0.004810
      5.02030      4.60962      9.38704        -0.000200      0.001862      0.002710
      4.47187      6.46745      0.32541        -0.001843      0.001486     -0.000912
      5.00338      7.51812      9.12060         0.001611     -0.001382      0.002529
      3.22684      5.67682      2.39217         0.001042     -0.001947     -0.003656
      2.98500      8.28222      6.66978        -0.003420     -0.003105      0.005391
      7.83307      9.67917     11.90082         0.001091      0.003304     -0.001067
      4.19852      4.53373      6.59798         0.005146     -0.001929      0.005868
      5.23295      7.39703      2.53549        -0.000685      0.002439     -0.003028
      4.36958      2.23667      7.69131        -0.000070     -0.003229      0.005573
      4.70010      5.97015      4.60971        -0.005199     -0.001238      0.007894
      1.76974      2.17627      9.16590        -0.000532      0.000728      0.003058
      4.76182      2.27087      2.18982         0.004282     -0.001846     -0.007716
      2.87333      3.28710      3.40097         0.002297      0.006299     -0.004770
      2.81319      5.98208      8.26078        -0.001338      0.000604      0.002132
      2.09343      5.57825      5.04377        -0.008897     -0.000751     -0.003099
      4.08812      2.61349     10.53585        -0.000211      0.000412     -0.000494
      5.67365      5.02895      5.63749         0.014746     -0.003685      0.000118
      3.02856      5.63521      0.70444        -0.001216      0.001607      0.001044
      3.22817      1.60530      3.13809         0.004109     -0.007804     -0.001461
      0.60498      2.51556      0.18991         0.001032     -0.000294     -0.000729
      3.11329      3.83071      8.52342        -0.001181      0.000516     -0.003235
      4.13739      8.12467     11.09568        -0.000527     -0.001221     -0.000888
      5.51953      4.17396     11.41424         0.000455      0.000322      0.001215
      6.88618      7.82779      8.20093        -0.002758     -0.002469      0.000183
 -----------------------------------------------------------------------------------
    total drift:                               -0.007350     -0.007618      0.010656
